# Excerpts of the magnetic runs: TiMn2Se4O2 (part 4 of 4)

These runs are our DFT code's, and start from VASP's structure. Unless another functional is named they are based on r²SCAN, with a Hubbard U where the polymorph has one.

The nominal charges in TiMn2Se4O2 are Ti +4, Mn +4, Se -2 and O -2.

Peaks in that Monte Carlo, polymorph S27
spins  peak of m's variance (K)  maximum of smoothed C (K)  its height (k_B a spin)
288    6.12                      6.32                       1.27
1280   7.55                      7.29                       1.57
4032   7.81                      7.82                       1.97
peak of m's variance for 8 sets of couplings drawn from the fit's errors, each cooled through half as many temperatures, 288 spins (K): 7.94, 9.05, 5.07, 11.24, 7.17, 7.7, 2.37, 7.2
their standard deviation (K): 2.63
m at the lowest temperature (1.9 K), from the smallest cell to the largest: 0.700, 0.914, 0.900
the largest cell's strongest wavevector at the 22 temperatures below the peak: 0.25 0.714 0 at 22
its highest m there: 0.900

The lowest order after its own relaxation in r²SCAN+U+D4, polymorph S27. A supercell has its own k-mesh, so this energy doesn't compare with the primitive cell's
state         atoms  volume (Å³ an atom)  space group  E (eV)         gap (eV)  moments (μB)
lowest order  54     19.897               P2_1         -200215.02099  1.04      Mn |m| 4.30 to 4.34



Our DFT code, the lowest of the runs with spin–orbit coupling, polymorph S27. Fully relativistic potentials give this energy a zero of its own.
Magnetization: |M| = 0.0002 μB,  M = (+0.0001, -0.0001, +0.0000) μB
E sigma→0 (E₀):  -200111.580823 eV
--- Hubbard shell moments (per corrected site; Tr N in electrons; μ in μ_B) ---
  shell 0 (Mn): Tr N=5.2333  μ_S=(+0.0274, +0.0283, +4.7202)  μ_L=(+0.0000, -0.0000, +0.0062)  μ=(+0.0274, +0.0283, +4.7264)
  shell 1 (Mn): Tr N=5.2362  μ_S=(+0.0273, +0.0283, +4.7169)  μ_L=(-0.0000, +0.0001, +0.0060)  μ=(+0.0273, +0.0284, +4.7229)
  shell 2 (Mn): Tr N=5.2285  μ_S=(+0.0273, +0.0284, +4.7241)  μ_L=(-0.0000, +0.0000, +0.0059)  μ=(+0.0273, +0.0284, +4.7300)
  shell 3 (Mn): Tr N=5.2246  μ_S=(+0.0273, +0.0285, +4.7285)  μ_L=(+0.0001, -0.0000, +0.0059)  μ=(+0.0274, +0.0285, +4.7344)
  shell 4 (Mn): Tr N=5.2250  μ_S=(-0.0275, -0.0283, -4.7282)  μ_L=(-0.0001, +0.0001, -0.0060)  μ=(-0.0276, -0.0283, -4.7342)
  (the other shells' lines are left out)



Our DFT code, high-frequency dielectric tensor by linear response in HSE06, polymorph S27, and the hybrid's share of exact exchange
  6.760    0.000    0.180
  0.000    7.592    0.000
  0.180    0.000    6.017
3 / trace = 3 / 20.369 = 0.147
Our DFT code warned that the k-mesh looks too coarse for this response.

On the structure relaxed in r2SCAN+EpsX+D4, polymorph S27 (54 atoms, P1, 19.28 Å³ an atom). The gaps are between the points of a coarse k-mesh, and so are upper limits
method and order                E (eV)         gap (eV)  net moment (μB)  moments (μB)
r2SCAN+EpsX+D4, lowest order    -200198.25051  1.839     0.0              Mn |m| 4.23 to 4.28
r2SCAN+EpsX+D4, parallel spins  -200197.83284  1.367     60.0             Mn |m| 4.27 to 4.30
HSE06+D4, lowest order          -199928.59395  1.62      0.0              Mn |m| 4.22 to 4.27

The lowest order's own cell after that relaxation, and its moments over 0.3 μB, polymorph S27
a =  -5.2827  -5.2445  -0.0503  (Å; length 7.444)
b =   5.2817 -10.4883   0.1353  (Å; length 11.744)
c =  -1.5737   5.1758  12.4759  (Å; length 13.598)
element  fractional position   moment (μB)
Mn       0.0120 0.7989 0.1444  +4.24
Mn       0.5097 0.8012 0.1480  +4.26
Mn       0.3015 0.0106 0.8523  +4.28
Mn       0.8002 0.0149 0.8559  +4.25
Mn       0.3453 0.1318 0.1440  -4.25
Mn       0.8432 0.1341 0.1477  -4.27
Mn       0.6347 0.3445 0.8525  +4.28
Mn       0.1335 0.3489 0.8559  +4.25
Mn       0.6785 0.4657 0.1440  -4.25
Mn       0.1762 0.4681 0.1479  -4.28
Mn       0.9682 0.6773 0.8519  -4.26
Mn       0.4668 0.6820 0.8559  -4.23

Starting structure, polymorph S3, as r²SCAN+rVV10 relaxed it
atoms  volume (Å³ an atom)
54     18.683

Our DFT code, linear response in r²SCAN+U, polymorph S3, in a first state, with U in = Mn 4.0 eV, cell repeated 1×1×1
Crystal: 54 atoms, lattice volume = 1008.870 Å³
Mn (atom 18 and its equivalents): n₀ = 5.1945, χ₀ = -0.0593 eV⁻¹, χ = -0.0489 eV⁻¹, U = 3.570 eV
Mn (atom 19 and its equivalents): n₀ = 5.2354, χ₀ = -0.0758 eV⁻¹, χ = -0.0600 eV⁻¹, U = 3.471 eV
Mn (atom 22 and its equivalents): n₀ = 5.1953, χ₀ = -0.0597 eV⁻¹, χ = -0.0492 eV⁻¹, U = 3.585 eV
Mn (atom 23 and its equivalents): n₀ = 5.2352, χ₀ = -0.0743 eV⁻¹, χ = -0.0591 eV⁻¹, U = 3.445 eV
Mn (atom 24 and its equivalents): n₀ = 5.2320, χ₀ = -0.0734 eV⁻¹, χ = -0.0587 eV⁻¹, U = 3.398 eV
Mn (atom 25 and its equivalents): n₀ = 5.1903, χ₀ = -0.0563 eV⁻¹, χ = -0.0470 eV⁻¹, U = 3.525 eV

Our DFT code, linear response in r²SCAN+U, polymorph S3, in the lowest state of the search below, with U in = Mn 3.5 eV, cell repeated 1×1×1
Crystal: 54 atoms, lattice volume = 1008.870 Å³
Mn (atom 18 and its equivalents): n₀ = 5.2033, χ₀ = -0.0640 eV⁻¹, χ = -0.0519 eV⁻¹, U = 3.643 eV
Mn (atom 19 and its equivalents): n₀ = 5.2472, χ₀ = -0.0820 eV⁻¹, χ = -0.0636 eV⁻¹, U = 3.537 eV
Mn (atom 22 and its equivalents): n₀ = 5.2041, χ₀ = -0.0644 eV⁻¹, χ = -0.0521 eV⁻¹, U = 3.656 eV
Mn (atom 23 and its equivalents): n₀ = 5.2470, χ₀ = -0.0802 eV⁻¹, χ = -0.0626 eV⁻¹, U = 3.510 eV
Mn (atom 24 and its equivalents): n₀ = 5.2438, χ₀ = -0.0794 eV⁻¹, χ = -0.0622 eV⁻¹, U = 3.464 eV
Mn (atom 25 and its equivalents): n₀ = 5.1988, χ₀ = -0.0608 eV⁻¹, χ = -0.0499 eV⁻¹, U = 3.609 eV

U by element, polymorph S3. The U used comes from the state before the last search, as the mean over that element's sites, and the last column is how far it moves when recalculated in that search's lowest state
element  U used (eV)  from             change (eV)
Mn       3.5          linear response  0.07

Occupation-matrix control in r²SCAN+U, polymorph S3, Mn with 3 electrons: 12 of 12 starts converged, and the lowest 10 end within 1 meV an ion of each other
above lowest (eV an ion)  gap (eV)  moments (μB)
0.0000                    0.74      Mn |m| 4.04 to 4.50

Our DFT code, U-ramping in r²SCAN+U, polymorph S3 (some columns)
ramp step   1: up U = 0.0000 eV  F+E_penalty+E_count = -200214.70912501 eV  (n_scf = 30, accepted)
ramp step   2: up U = 0.2500 eV  F+E_penalty+E_count = -200214.12950696 eV  (n_scf = 12, accepted)
ramp step   3: up U = 0.5000 eV  F+E_penalty+E_count = -200213.56536387 eV  (n_scf = 12, accepted)
ramp step   4: up U = 1.0000 eV  F+E_penalty+E_count = -200212.48109182 eV  (n_scf = 13, accepted)
ramp step   5: up U = 1.5000 eV  F+E_penalty+E_count = -200211.45191279 eV  (n_scf = 13, accepted)
ramp step   6: up U = 2.2500 eV  F+E_penalty+E_count = -200210.00321389 eV  (n_scf = 13, accepted)
ramp step   7: up U = 3.0000 eV  F+E_penalty+E_count = -200208.65890449 eV  (n_scf = 13, accepted)
ramp step   8: up U = 3.5000 eV  F+E_penalty+E_count = -200207.81598007 eV  (n_scf = 13, accepted)

The routes to the ground state at that U, polymorph S3. Each is named for its start, which the run is free to leave. The fillings tried have the nominal charge's count of electrons, or one within an electron of it. Where none of them beat the state that the search began with, an element's lowest filling is that state's
route                          E (eV)         gap (eV)  moments (μB)
lowest of all                  -200208.11219  1.078     Mn |m| 4.02 to 4.48
each element's lowest filling  -200207.81597  0.74      Mn |m| 4.04 to 4.50
Our code's search              -200208.11219  1.078     Mn |m| 4.02 to 4.48
U-ramping                      -200207.81598  0.74      Mn |m| 4.04 to 4.50

Unlike fillings after relaxation of the cell and atoms in r²SCAN+U+D4, polymorph S3. The spin orders are calculated on filling 1
state      atoms  volume (Å³ an atom)  space group  E (eV)         gap (eV)  moments (μB)
filling 1  54     19.227               P2_1         -200214.6099   0.881     Mn |m| 4.10 to 4.55
filling 2  54     18.581               P1           -200200.45328  0.802     Mn |m| 1.00 to 4.52

The same in HSE06+D4, polymorph S3
state      E (eV)         gap (eV)  moments (μB)
filling 1  -199928.33344  1.373     Mn |m| 4.07 to 4.50
filling 2  -199923.02473  1.439     Mn |m| 1.08 to 4.47

The primitive cell to which the supercells and wavevectors below refer, and its spins, polymorph S3
a =   0.0002  -5.2299   0.0001  (Å; length 5.230)
b =  -7.1599   0.0003  -0.0241  (Å; length 7.160)
c =   1.5904   0.0005 -27.7222  (Å; length 27.768)
element  fractional position   moment (μB)
Mn       0.8882 0.1183 0.1305  +4.10
Mn       0.9949 0.0875 0.3365  +4.53
Mn       0.4951 0.9118 0.6635  +4.53
Mn       0.3883 0.8811 0.8695  +4.10
Mn       0.8867 0.7864 0.7932  +4.10
Mn       0.0117 0.7471 0.0000  +4.53
Mn       0.5192 0.5825 0.3389  +4.55
Mn       0.5290 0.3631 0.4880  +4.20
Mn       0.0290 0.6362 0.5122  +4.20
Mn       0.0194 0.4167 0.6612  +4.55
Mn       0.5117 0.2521 0.0001  +4.53
Mn       0.3867 0.2130 0.2069  +4.10

Collinear spin orders in r²SCAN+U, polymorph S3: the lowest 14 of 35, each against parallel spins in its own supercell (rows of the matrix on the primitive cell)
supercell    spins                     above parallel (meV a primitive cell)  gap (eV)
100/010/001  uudduudduudd              -232.001                               1.14
100/010/001  ududuuuudddd              -226.008                               1.13
100/010/001  udududuuddud              -221.813                               1.13
100/010/001  uudduudududd              -221.675                               1.13
100/011/002  uduuduuuduuddddduduudddu  -216.244                               1.05
100/010/001  udududududud              -212.305                               1.12
100/010/001  uudduuududdd              -197.345                               1.00
100/010/001  udduduuuuudd              -196.635                               1.13
100/010/001  uuuuddduuddd              -194.137                               0.96
100/010/001  uuuudduudddd              -190.687                               0.96
100/010/001  uudduuuudddd              -180.298                               1.01
100/010/001  uuuudduddudd              -171.321                               0.96
100/010/001  ududduuudddu              -166.950                               1.14
200/010/001  duuuuudduuduuuddduuudddd  -164.837                               0.99

The order that is called the lowest from here on, polymorph S3
uudduudduudd in 100/010/001

Heisenberg fit, E = −Σ J s·s′ over pairs of unit spins within 7.0 Å, polymorph S3: 35 orders, rms energy 164.868 meV, rms miss of an order that is left out 6.047 meV
pair   distance (Å)  pairs a cell  J (meV)         error (meV)
Mn–Mn  3.31–3.41     4             -6.684          0.392
Mn–Mn  3.42–3.42     2             -9.084          0.496
Mn–Mn  4.28–4.33     6             -1.671          0.268
Mn–Mn  4.39–4.48     12            -3.865          0.164
Mn–Mn  4.51–4.54     4             -3.053          0.357
Mn–Mn  4.92–5.01     4             -3.308          0.288
Mn–Mn  5.16–5.23     14            -0.504          0.080
Mn–Mn  5.34–5.34     2             -2.549          0.380
Mn–Mn  5.45–5.50     4             -1.149          0.200
Mn–Mn  5.76–5.80     4             -0.363          0.197
Mn–Mn  5.89–5.97     4             0.972           0.343
Mn–Mn  6.00–6.01     4             0.610           0.329
Mn–Mn  6.10–6.10     2             -0.459          0.418
Mn–Mn  6.32–6.34     4             -0.659          0.252
Mn–Mn  6.77–6.86     8             -0.163          0.157
Mn–Mn  6.94–6.94     2             not determined

Our DFT code, HSE06, polymorph S3, the lowest order, run in supercell 100/010/001
Crystal: 54 atoms, lattice volume = 1038.279 Å³
Magnetization: 0.0000 μB (354.0000 up, 354.0000 down)
Absolute magnetization: 58.1914 μB (∫|ρ↑−ρ↓|, with the PAW one-centre terms)
E sigma→0 (E₀):  -199913.665330 eV

Our DFT code, HSE06, polymorph S3, a rival (ududuuuudddd in 100/010/001), run in supercell 100/010/001
Crystal: 54 atoms, lattice volume = 1038.279 Å³
Magnetization: 0.0000 μB (354.0000 up, 354.0000 down)
Absolute magnetization: 58.2328 μB (∫|ρ↑−ρ↓|, with the PAW one-centre terms)
E sigma→0 (E₀):  -199913.650892 eV

That rival above the lowest order, polymorph S3. It is the closest among the orders that fit one supercell with the lowest, kept their moments before the hybrid and differ from it in the fitted pairs' alignments. The hybrid's difference is rounded to a hundredth of a meV
functional  meV a primitive cell
r²SCAN+U    5.993
HSE06       14.440

Classical Monte Carlo on the fitted couplings, without anisotropy, polymorph S3. Those that aren't determined keep the damped fit's own values. The order parameter m is the root of the spins' share in their strongest wavevector, and the other columns are the largest cell's. χ is from the net moment's mean square with nothing subtracted, so in a cell with a net moment it grows with the cell
T (K)  m, 576 spins  m, 1152 spins  m, 2880 spins  C (k_B a spin)  χ (μB/T a spin)  net moment / saturation  wavevector
8.85   0.713         0.708          0.706          1.03            0.0239           0.004                    0 0.5 0
10.9   0.696         0.690          0.684          1.31            0.0235           0.004                    0 0.5 0
14.5   0.655         0.631          0.640          1.21            0.0253           0.005                    0 0.5 0
19.3   0.579         0.567          0.557          1.23            0.0241           0.006                    0 0.5 0
23.8   0.511         0.490          0.466          1.35            0.0279           0.007                    0 0.5 0
31.6   0.350         0.270          0.204          1.21            0.0263           0.008                    0 0.4 0
42     0.282         0.211          0.144          0.81            0.026            0.009                    0 0.4 0
51.9   0.262         0.193          0.130          0.54            0.0261           0.010                    0 0.3 0.5
68.8   0.249         0.182          0.120          0.34            0.0241           0.011                    0 0.1 0

Peaks in that Monte Carlo, polymorph S3
spins  peak of m's variance (K)  maximum of smoothed C (K)  its height (k_B a spin)
576    25.59                     16.7                       1.41
1152   26.49                     23.8                       1.46
2880   28.32                     27.4                       1.42
peak of m's variance for 8 sets of couplings drawn from the fit's errors, each cooled through half as many temperatures, 576 spins (K): 29.17, 29.73, 26.76, 19.82, 30.94, 25.12, 14.2, 24.7
their standard deviation (K): 5.63
m at the lowest temperature (2 K), from the smallest cell to the largest: 0.773, 0.772, 0.773
the largest cell's strongest wavevector at the 41 temperatures below the peak: 0 0.5 0 at 41
its highest m there: 0.773

The lowest order after its own relaxation in r²SCAN+U+D4, polymorph S3
state         atoms  volume (Å³ an atom)  space group  E (eV)         gap (eV)  moments (μB)
lowest order  54     19.156               P2_1         -200214.84128  1.185     Mn |m| 4.08 to 4.53



Our DFT code, the lowest of the runs with spin–orbit coupling, polymorph S3. Fully relativistic potentials give this energy a zero of its own.
Magnetization: |M| = 0.0070 μB,  M = (+0.0054, +0.0000, -0.0045) μB
E sigma→0 (E₀):  -200111.188720 eV
--- Hubbard shell moments (per corrected site; Tr N in electrons; μ in μ_B) ---
  shell 0 (Mn): Tr N=5.2042  μ_S=(-0.0001, -4.7181, -0.0004)  μ_L=(+0.0009, -0.0032, +0.0002)  μ=(+0.0009, -4.7214, -0.0003)
  shell 1 (Mn): Tr N=5.2478  μ_S=(-0.0001, -4.6951, -0.0003)  μ_L=(-0.0000, -0.0087, +0.0005)  μ=(-0.0002, -4.7038, +0.0001)
  shell 2 (Mn): Tr N=5.2478  μ_S=(-0.0001, +4.6951, +0.0006)  μ_L=(-0.0000, +0.0087, +0.0005)  μ=(-0.0002, +4.7038, +0.0010)
  shell 3 (Mn): Tr N=5.2042  μ_S=(-0.0001, +4.7181, +0.0005)  μ_L=(+0.0009, +0.0032, +0.0002)  μ=(+0.0009, +4.7213, +0.0007)
  shell 4 (Mn): Tr N=5.2047  μ_S=(-0.0001, -4.7167, -0.0004)  μ_L=(+0.0009, -0.0032, +0.0002)  μ=(+0.0008, -4.7200, -0.0002)
  (the other shells' lines are left out)



Our DFT code, high-frequency dielectric tensor by linear response in HSE06, polymorph S3, and the hybrid's share of exact exchange
  7.333    0.000   -0.126
  0.000    8.087    0.000
 -0.126    0.000    6.085
3 / trace = 3 / 21.506 = 0.139
Our DFT code warned that the k-mesh looks too coarse for this response.


The lowest order's own cell after that relaxation, and its moments over 0.3 μB, polymorph S3
a =   0.0000  -5.2138  -0.0000  (Å; length 5.214)
b =  -7.1293  -0.0000  -0.0186  (Å; length 7.129)
c =   1.6034  -0.0001 -27.2227  (Å; length 27.270)
element  fractional position   moment (μB)
Mn       0.8846 0.1194 0.1325  +3.99
Mn       0.9901 0.0869 0.3365  +4.39
Mn       0.4901 0.9123 0.6636  -4.39
Mn       0.3846 0.8799 0.8676  -3.99
Mn       0.8828 0.7882 0.7951  +3.99
Mn       0.0083 0.7497 0.9997  +4.41
Mn       0.5175 0.5799 0.3388  -4.44
Mn       0.5268 0.3669 0.4889  -4.10
Mn       0.0268 0.6324 0.5111  +4.10
Mn       0.0175 0.4194 0.6613  +4.44
Mn       0.5083 0.2496 0.0003  -4.41
Mn       0.3828 0.2111 0.2050  -3.99

Starting structure, polymorph S9, from a relaxation in r²SCAN+rVV10 that didn't meet its tolerances
atoms  volume (Å³ an atom)
36     18.983

Our DFT code, linear response in r²SCAN+U, polymorph S9, in a first state, with U in = Mn 4.0 eV, cell repeated 2×1×1
Crystal: 72 atoms, lattice volume = 1366.756 Å³
Mn (atom 12 and its equivalents): n₀ = 5.2083, χ₀ = -0.0693 eV⁻¹, χ = -0.0558 eV⁻¹, U = 3.490 eV
Mn (atom 13 and its equivalents): n₀ = 5.1922, χ₀ = -0.0631 eV⁻¹, χ = -0.0524 eV⁻¹, U = 3.234 eV
Mn (atom 16 and its equivalents): n₀ = 5.1990, χ₀ = -0.0628 eV⁻¹, χ = -0.0518 eV⁻¹, U = 3.375 eV
Mn (atom 17 and its equivalents): n₀ = 5.2079, χ₀ = -0.0696 eV⁻¹, χ = -0.0554 eV⁻¹, U = 3.684 eV

Our DFT code, linear response in r²SCAN+U, polymorph S9, in the lowest state of the search below, with U in = Mn 3.45 eV, cell repeated 2×1×1
Crystal: 72 atoms, lattice volume = 1366.756 Å³
Mn (atom 12 and its equivalents): n₀ = 5.2203, χ₀ = -0.0760 eV⁻¹, χ = -0.0598 eV⁻¹, U = 3.565 eV
Mn (atom 13 and its equivalents): n₀ = 5.2040, χ₀ = -0.0693 eV⁻¹, χ = -0.0564 eV⁻¹, U = 3.315 eV
Mn (atom 14 and its equivalents): n₀ = 5.2040, χ₀ = -0.0693 eV⁻¹, χ = -0.0564 eV⁻¹, U = 3.315 eV
Mn (atom 15 and its equivalents): n₀ = 5.2203, χ₀ = -0.0760 eV⁻¹, χ = -0.0598 eV⁻¹, U = 3.565 eV
Mn (atom 16 and its equivalents): n₀ = 5.2102, χ₀ = -0.0687 eV⁻¹, χ = -0.0555 eV⁻¹, U = 3.460 eV
Mn (atom 17 and its equivalents): n₀ = 5.2192, χ₀ = -0.0763 eV⁻¹, χ = -0.0593 eV⁻¹, U = 3.760 eV
Mn (atom 18 and its equivalents): n₀ = 5.2192, χ₀ = -0.0763 eV⁻¹, χ = -0.0593 eV⁻¹, U = 3.760 eV
Mn (atom 19 and its equivalents): n₀ = 5.2102, χ₀ = -0.0687 eV⁻¹, χ = -0.0555 eV⁻¹, U = 3.460 eV

U by element, polymorph S9. The U used comes from the state before the last search, as the mean over that element's sites, and the last column is how far it moves when recalculated in that search's lowest state
element  U used (eV)  from             change (eV)
Mn       3.45         linear response  0.07

Occupation-matrix control in r²SCAN+U, polymorph S9, Mn with 3 electrons: 12 of 12 starts converged, and the lowest 10 end within 1 meV an ion of each other
above lowest (eV an ion)  gap (eV)  moments (μB)
0.0000                    0.72      Mn |m| 4.05 to 4.23

Our DFT code, U-ramping in r²SCAN+U, polymorph S9 (some columns)
ramp step   1: up U = 0.0000 eV  F+E_penalty+E_count = -133476.60686673 eV  (n_scf = 26, accepted)
ramp step   2: up U = 0.2500 eV  F+E_penalty+E_count = -133476.22506482 eV  (n_scf = 12, accepted)
ramp step   3: up U = 0.5000 eV  F+E_penalty+E_count = -133475.85429629 eV  (n_scf = 12, accepted)
ramp step   4: up U = 1.0000 eV  F+E_penalty+E_count = -133475.14406261 eV  (n_scf = 13, accepted)
ramp step   5: up U = 1.5000 eV  F+E_penalty+E_count = -133474.47286761 eV  (n_scf = 12, accepted)
ramp step   6: up U = 2.2500 eV  F+E_penalty+E_count = -133473.53304054 eV  (n_scf = 13, accepted)
ramp step   7: up U = 3.0000 eV  F+E_penalty+E_count = -133472.66618405 eV  (n_scf = 13, accepted)
ramp step   8: up U = 3.4500 eV  F+E_penalty+E_count = -133472.17805512 eV  (n_scf = 12, accepted)

The routes to the ground state at that U, polymorph S9. Each is named for its start, which the run is free to leave. The fillings tried have the nominal charge's count of electrons, or one within an electron of it. Where none of them beat the state that the search began with, an element's lowest filling is that state's
route                          E (eV)         gap (eV)  moments (μB)
lowest of all                  -133472.25547  0.906     Mn +4.05,+4.22,-4.21,+4.05,-4.14,+4.04,-4.03,+4.15
each element's lowest filling  -133472.17805  0.725     Mn +4.06,+4.23,+4.23,+4.06,+4.15,+4.05,+4.05,+4.15
Our code's search              -133472.25547  0.906     Mn +4.05,+4.22,-4.21,+4.05,-4.14,+4.04,-4.03,+4.15
U-ramping                      -133472.17806  0.724     Mn +4.06,+4.23,+4.23,+4.06,+4.15,+4.05,+4.05,+4.15

The state that goes on, after relaxation of the cell and atoms in r²SCAN+U+D4, polymorph S9
state      atoms  volume (Å³ an atom)  space group  E (eV)         gap (eV)  moments (μB)
filling 1  36     19.542               P-1          -133476.66505  0.897     Mn +4.14,+4.31,+4.31,+4.14,+4.22,+4.13,+4.13,+4.22

The primitive cell to which the supercells and wavevectors below refer, and its spins, polymorph S9
a =   5.3117  -0.0084  -0.0152  (Å; length 5.312)
b =  -0.8126  10.4573  -0.0193  (Å; length 10.489)
c =  -0.9039  -4.0779  12.6782  (Å; length 13.349)
element  fractional position   moment (μB)
Mn       0.2246 0.5386 0.9013  +4.14
Mn       0.4821 0.9210 0.1096  +4.31
Mn       0.5188 0.0793 0.8900  +4.31
Mn       0.7758 0.4616 0.0981  +4.14
Mn       0.0491 0.1467 0.4478  +4.22
Mn       0.6331 0.4246 0.6092  +4.13
Mn       0.3675 0.5759 0.3904  +4.13
Mn       0.9514 0.8536 0.5518  +4.22

Collinear spin orders in r²SCAN+U, polymorph S9: the lowest 14 of 34, each against parallel spins in its own supercell (rows of the matrix on the primitive cell)
supercell    spins             above parallel (meV a primitive cell)  gap (eV)
100/011/002  dduududuuuddudud  -66.411                                0.83
100/010/001  uuduuudd          -59.768                                0.85
100/010/001  udududud          -54.373                                0.87
100/010/001  uddududd          -54.157                                0.70
101/011/002  uuuudududddddudu  -53.493                                0.87
101/011/002  duududduudduduud  -53.368                                0.87
101/011/002  dddduuuuuuuudddd  -52.061                                0.89
100/010/001  uudddudu          -51.053                                0.86
101/011/002  uddududdduuduuuu  -50.869                                0.84
101/011/002  dddddduduuuuuduu  -50.219                                0.88
100/010/001  ududdduu          -50.018                                0.87
101/010/002  uuudddududdduduu  -50.013                                0.90
100/010/001  uuddudud          -49.922                                0.90
100/010/001  uudduudd          -48.911                                0.89

The order that is called the lowest from here on, polymorph S9
dduududuuuddudud in 100/011/002

Heisenberg fit, E = −Σ J s·s′ over pairs of unit spins within 7.0 Å, polymorph S9: 34 orders, rms energy 43.379 meV, rms miss of an order that is left out 8.654 meV
pair   distance (Å)  pairs a cell  J (meV)  error (meV)
Mn–Mn  3.75–3.88     3             0.030    0.469
Mn–Mn  3.95–4.09     6             -1.078   0.337
Mn–Mn  4.19–4.19     2             -0.698   0.654
Mn–Mn  4.49–4.63     4             -1.147   0.373
Mn–Mn  4.97–5.14     6             -0.220   0.355
Mn–Mn  5.21–5.31     10            -0.394   0.170
Mn–Mn  5.45–5.45     1             -6.511   1.189
Mn–Mn  5.81–5.97     6             -0.502   0.274
Mn–Mn  6.06–6.19     9             -0.414   0.242
Mn–Mn  6.30–6.41     3             -0.873   0.486
Mn–Mn  6.50–6.63     6             -0.461   0.330
Mn–Mn  6.74–6.91     6             -0.353   0.298

Our DFT code, HSE06, polymorph S9, the lowest order, run in supercell 100/011/002
Crystal: 72 atoms, lattice volume = 1407.048 Å³
Magnetization: 0.0000 μB (472.0000 up, 472.0000 down)
Absolute magnetization: 78.5274 μB (∫|ρ↑−ρ↓|, with the PAW one-centre terms)
E sigma→0 (E₀):  -266550.365223 eV

Our DFT code, HSE06, polymorph S9, a rival (uuduuudd in 100/010/001), run in supercell 100/011/002
Crystal: 72 atoms, lattice volume = 1407.048 Å³
Magnetization: 20.0000 μB (482.0000 up, 462.0000 down)
Absolute magnetization: 78.8321 μB (∫|ρ↑−ρ↓|, with the PAW one-centre terms)
E sigma→0 (E₀):  -266550.307857 eV


Classical Monte Carlo on the fitted couplings, without anisotropy, polymorph S9. The order parameter m is the root of the spins' share in their strongest wavevector, and the other columns are the largest cell's. χ is from the net moment's mean square with nothing subtracted, so in a cell with a net moment it grows with the cell
T (K)  m, 384 spins  m, 1024 spins  m, 3456 spins  C (k_B a spin)  χ (μB/T a spin)  net moment / saturation  wavevector
3.59   0.808         0.811          0.808          1.13            0.0822           0.004                    0 0.5 0.5
4.77   0.765         0.762          0.755          1.22            0.0864           0.005                    0 0.5 0.5
5.89   0.710         0.707          0.700          1.39            0.0853           0.006                    0 0.5 0.5
7.82   0.607         0.604          0.593          1.22            0.0926           0.007                    0 0.5 0.5
10     0.469         0.454          0.428          1.26            0.0889           0.007                    0 0.5 0.5
12.8   0.294         0.212          0.134          0.77            0.0973           0.009                    0 0.5 0.5
17     0.258         0.168          0.098          0.47            0.0824           0.009                    0.167 0.333 0.667
21.1   0.252         0.162          0.093          0.35            0.0776           0.010                    0.083 0.333 0.667
27.9   0.250         0.159          0.090          0.21            0.064            0.011                    0.083 0.167 0.5

Peaks in that Monte Carlo, polymorph S9
spins  peak of m's variance (K)  maximum of smoothed C (K)  its height (k_B a spin)
384    10.76                     9.67                       1.22
1024   11.64                     7.29                       1.28
3456   11.19                     9.67                       1.35
peak of m's variance for 8 sets of couplings drawn from the fit's errors, each cooled through half as many temperatures, 384 spins (K): 12.29, 7.4, 11.65, 14.26, 17.28, 7.17, 15.36, 9.75
their standard deviation (K): 3.66
m at the lowest temperature (1.24 K), from the smallest cell to the largest: 0.865, 0.864, 0.864
the largest cell's strongest wavevector at the 35 temperatures below the peak: 0 0.5 0.5 at 35
its highest m there: 0.864

The lowest order after its own relaxation in r²SCAN+U+D4, polymorph S9. A supercell has its own k-mesh, so this energy doesn't compare with the primitive cell's
state         atoms  volume (Å³ an atom)  space group  E (eV)         gap (eV)  moments (μB)
lowest order  72     19.486               P-1          -266953.43206  1.069     Mn |m| 4.12 to 4.30



Our DFT code, the lowest of the runs with spin–orbit coupling, polymorph S9. Fully relativistic potentials give this energy a zero of its own.
Magnetization: |M| = 0.0000 μB,  M = (+0.0000, +0.0000, +0.0000) μB
E sigma→0 (E₀):  -266815.375248 eV
--- Hubbard shell moments (per corrected site; Tr N in electrons; μ in μ_B) ---
  shell 0 (Mn): Tr N=5.2131  μ_S=(+3.2237, -1.8291, +2.9266)  μ_L=(+0.0044, -0.0036, +0.0046)  μ=(+3.2281, -1.8328, +2.9313)
  shell 1 (Mn): Tr N=5.1984  μ_S=(+3.2450, -1.8411, +2.9459)  μ_L=(+0.0032, -0.0011, +0.0016)  μ=(+3.2482, -1.8423, +2.9475)
  shell 2 (Mn): Tr N=5.1983  μ_S=(-3.2450, +1.8412, -2.9459)  μ_L=(-0.0032, +0.0011, -0.0016)  μ=(-3.2482, +1.8423, -2.9475)
  shell 3 (Mn): Tr N=5.2131  μ_S=(-3.2236, +1.8291, -2.9266)  μ_L=(-0.0044, +0.0036, -0.0046)  μ=(-3.2281, +1.8327, -2.9312)
  shell 4 (Mn): Tr N=5.1999  μ_S=(+3.2416, -1.8392, +2.9428)  μ_L=(+0.0037, -0.0017, +0.0030)  μ=(+3.2453, -1.8409, +2.9458)
  (the other shells' lines are left out)



Our DFT code, high-frequency dielectric tensor by linear response in HSE06, polymorph S9, and the hybrid's share of exact exchange
  7.948    0.219    0.753
  0.219    6.365    0.233
  0.753    0.233    6.612
3 / trace = 3 / 20.924 = 0.143
Our DFT code warned that the k-mesh looks too coarse for this response.

On the structure relaxed in r2SCAN+EpsX+D4, polymorph S9 (72 atoms, P-1, 19.098 Å³ an atom). The gaps are between the points of a coarse k-mesh, and so are upper limits
method and order                E (eV)         gap (eV)  net moment (μB)  moments (μB)
r2SCAN+EpsX+D4, lowest order    -266931.83659  1.517     0.0              Mn |m| 4.05 to 4.21
r2SCAN+EpsX+D4, parallel spins  -266931.36656  1.232     80.0             Mn |m| 4.06 to 4.23
HSE06+D4, lowest order          -266571.96892  1.356     0.0              Mn |m| 4.04 to 4.20

The lowest order's own cell after that relaxation, and its moments over 0.3 μB, polymorph S9
a =   5.3159   0.0722  -0.0503  (Å; length 5.317)
b =  -1.7048   6.3177  12.6289  (Å; length 14.223)
c =  -0.3957 -14.2143  12.5351  (Å; length 18.956)
element  fractional position   moment (μB)
Mn       0.2297 0.7242 0.1820  -4.05
Mn       0.5096 0.5157 0.5894  -4.21
Mn       0.4911 0.4843 0.4102  +4.21
Mn       0.7708 0.2758 0.8176  +4.05
Mn       0.0773 0.2882 0.1521  -4.09
Mn       0.6406 0.5150 0.0911  +4.05
Mn       0.3599 0.4850 0.9085  -4.05
Mn       0.9233 0.7118 0.8475  +4.09
Mn       0.2297 0.2242 0.6820  +4.05
Mn       0.5096 0.0157 0.0894  +4.21
Mn       0.4911 0.9843 0.9102  -4.21
Mn       0.7708 0.7758 0.3176  -4.05
Mn       0.0773 0.7882 0.6521  +4.09
Mn       0.6406 0.0150 0.5911  -4.05
Mn       0.3599 0.9850 0.4085  +4.05
Mn       0.9233 0.2118 0.3475  -4.09
